# A search for the first reaction for F1-1: Mg5Sn4O2F14

Its self-consistent runs, the preliminary ones and those for corrections included. Energies and band edges depend on the cutoff and k-points, and different programs and functionals share no zero
| Program | Functional | Cutoff (eV) | Cell | Å³/atom | k-points | Energy (eV) | Pressure (GPa) | Largest force (eV/Å) |
| --- | --- | --- | --- | --- | --- | --- | --- | --- |
| VASP | r2scan+rvv10 (spin) | 500 | Mg2F4 | 10.788 | 20 | −42.61829 |  | 0.0567 |
| VASP | r2scan+rvv10 | 600 | Mg2F4 | 10.663 | 16 | −42.62235 | −0.072 | 0.0026 |
| VASP | r2scan+rvv10 | 600 | Mg2F4 | 10.663 | 63 | −42.62247 | −0.071 | 0.0030 |
| VASP | r2scan+rvv10 (spin) | 500 | Sn8F16 | 18.086 | 6 | −297.78426 |  | 0.1090 |
| VASP | r2scan+rvv10 | 600 | Sn8F16 | 16.643 | 6 | −297.94441 | 0.045 | 0.0163 |
| VASP | r2scan+rvv10 | 600 | Sn8F16 | 16.643 | 20 | −297.94744 | 0.075 | 0.0169 |
| VASP | r2scan+rvv10 (spin) | 500 | Sn2O4 | 12.091 | 15 | −83.33456 |  | 0.0493 |
| VASP | r2scan+rvv10 | 600 | Sn2O4 | 12.034 | 12 | −83.33603 | −0.226 | 0.0032 |
| VASP | r2scan+rvv10 | 600 | Sn2O4 | 12.034 | 42 | −83.34061 | −0.148 | 0.0051 |
| VASP | r2scan+rvv10 | 600 | O1H2 | 650.000 | 1 | −15.06425 | −0.002 | 0.0013 |
| VASP | r2scan+rvv10 | 600 | O1H2 | 650.000 | 1 | −15.06427 | −0.002 | 0.0012 |
| VASP | r2scan+rvv10 (spin) | 500 | H24O12 | 7.553 | 6 | −189.25167 |  | 0.1471 |
| VASP | r2scan+rvv10 | 600 | H24O12 | 7.623 | 6 | −189.36404 | 0.038 | 0.0118 |
| VASP | r2scan+rvv10 | 600 | H24O12 | 7.623 | 16 | −189.36405 | −0.232 | 0.0119 |
| VASP | r2scan+rvv10 (spin) | 500 | H24O12 | 7.799 | 6 | −189.14530 |  | 0.1302 |
| VASP | r2scan+rvv10 | 600 | H24O12 | 7.701 | 6 | −189.29033 | 0.054 | 0.0072 |
| VASP | r2scan+rvv10 | 600 | H24O12 | 7.701 | 18 | −189.29000 | −0.189 | 0.0077 |
| VASP | r2scan+rvv10 (spin) | 500 | H8O4 | 6.227 | 12 | −63.04217 |  | 0.1829 |
| VASP | r2scan+rvv10 | 600 | H8O4 | 6.064 | 12 | −63.09340 | 0.126 | 0.0226 |
| VASP | r2scan+rvv10 | 600 | H8O4 | 6.064 | 40 | −63.09294 | −0.169 | 0.0225 |
| VASP | r2scan+rvv10 (spin) | 500 | H14F2O6 | 7.705 | 14 | −114.17905 |  | 0.1921 |
| VASP | r2scan+rvv10 | 600 | H14F2O6 | 7.150 | 10 | −114.27501 | 0.053 | 0.0278 |
| VASP | r2scan+rvv10 | 600 | H14F2O6 | 7.150 | 46 | −114.27410 | −0.121 | 0.0277 |
| VASP | r2scan+rvv10 (spin) | 500 | Mg2F4 | 10.794 | 15 | −42.63151 |  | 0.0286 |
| VASP | r2scan+rvv10 | 600 | Mg2F4 | 10.663 | 12 | −42.62252 | −0.068 | 0.0003 |
| VASP | r2scan+rvv10 | 600 | Mg2F4 | 10.663 | 42 | −42.62253 | −0.066 | 0.0005 |
| VASP | r2scan+rvv10 (spin) | 500 | Sn12O24 | 12.013 | 6 | −499.65001 |  | 0.0407 |
| VASP | r2scan+rvv10 | 600 | Sn12O24 | 11.934 | 6 | −499.66321 | 0.078 | 0.0116 |
| VASP | r2scan+rvv10 | 600 | Sn12O24 | 11.934 | 18 | −499.67825 | 0.047 | 0.0098 |
| VASP | r2scan+rvv10 (spin) | 500 | Sn16O4F24 | 19.535 | 4 | −578.66340 |  | 0.0851 |
| VASP | r2scan+rvv10 | 600 | Sn16O4F24 | 18.435 | 4 | −578.75719 | −0.009 | 0.0161 |
| VASP | r2scan+rvv10 | 600 | Sn16O4F24 | 18.435 | 12 | −578.76104 | −0.007 | 0.0170 |
| VASP | r2scan+rvv10 (spin) | 500 | Sn2H28O12F12 | 8.718 | 7 | −328.43845 |  | 0.1435 |
| VASP | r2scan+rvv10 | 600 | Sn2H28O12F12 | 8.346 | 5 | −328.58157 | 0.040 | 0.0276 |
| VASP | r2scan+rvv10 | 600 | Sn2H28O12F12 | 8.346 | 24 | −328.58215 | −0.129 | 0.0285 |
| VASP | r2scan+rvv10 (spin) | 500 | Sn4O2F4 | 19.130 | 12 | −140.33523 |  | 0.0855 |
| VASP | r2scan+rvv10 | 600 | Sn4O2F4 | 18.097 | 9 | −140.37116 | −0.012 | 0.0239 |
| VASP | r2scan+rvv10 | 600 | Sn4O2F4 | 18.097 | 37 | −140.37473 | −0.032 | 0.0142 |
